# Phonons of DyAu2F9 in DFT: Dy3Au4F13

Calculated with VASP (r²SCAN+rVV10) and phonopy.

## The displacements

| Run | Atom | Displacement (Å) | Energy above the undisplaced cell (meV) | Restoring force over displacement (eV/Å²) | Electronic steps |
| --- | --- | --- | --- | --- | --- |
| 1 | F 1 | 0.0023 −0.0140 −0.0141 | 2.55 | 9.725 | 10 |
| 2 | F 1 | −0.0023 −0.0140 0.0141 | 2.02 | 6.624 | 10 |
| 3 | F 1 | −0.0151 0.0000 −0.0131 | 1.92 | 6.422 | 9 |
| 4 | F 3 | 0.0023 −0.0140 −0.0141 | 2.24 | 7.890 | 10 |
| 5 | F 3 | −0.0023 −0.0140 0.0141 | 2.27 | 8.185 | 10 |
| 6 | F 3 | −0.0151 0.0000 −0.0131 | 2.13 | 7.420 | 10 |
| 7 | F 5 | 0.0023 −0.0140 −0.0141 | 2.41 | 9.111 | 10 |
| 8 | F 5 | −0.0023 −0.0140 0.0141 | 3.89 | 16.437 | 10 |
| 9 | F 5 | −0.0151 0.0000 −0.0131 | 1.53 | 4.621 | 10 |
| 10 | F 7 | 0.0023 −0.0140 −0.0141 | 2.16 | 7.591 | 10 |
| 11 | F 7 | −0.0023 −0.0140 0.0141 | 2.81 | 10.608 | 10 |
| 12 | F 7 | −0.0151 0.0000 −0.0131 | 1.30 | 3.330 | 10 |
| 13 | F 9 | 0.0023 −0.0140 −0.0141 | 3.31 | 12.992 | 10 |
| 14 | F 9 | −0.0023 −0.0140 0.0141 | 1.87 | 5.843 | 10 |
| 15 | F 9 | −0.0151 0.0000 −0.0131 | 1.52 | 4.680 | 10 |
| 16 | F 11 | 0.0023 −0.0140 −0.0141 | 2.58 | 9.694 | 10 |
| 17 | F 11 | −0.0023 −0.0140 0.0141 | 3.86 | 15.984 | 10 |
| 18 | F 11 | −0.0151 0.0000 −0.0131 | 1.35 | 3.219 | 10 |
| 19 | F 13 | 0.0023 −0.0140 −0.0141 | 1.86 | 5.851 | 10 |
| 20 | F 13 | −0.0023 −0.0140 0.0141 | 2.00 | 7.079 | 10 |
| 21 | F 13 | −0.0151 0.0000 −0.0131 | 3.40 | 13.223 | 9 |
| 22 | F 15 | 0.0023 −0.0140 −0.0141 | 1.24 | 3.819 | 10 |
| 23 | F 15 | −0.0023 −0.0140 0.0141 | 4.33 | 18.195 | 9 |
| 24 | F 15 | −0.0151 0.0000 −0.0131 | 2.86 | 11.408 | 10 |
| 25 | F 23 | 0.0023 −0.0140 −0.0141 | 1.59 | 5.629 | 10 |
| 26 | F 23 | −0.0023 −0.0140 0.0141 | 2.71 | 10.106 | 10 |
| 27 | F 23 | −0.0151 0.0000 −0.0131 | 4.07 | 18.208 | 9 |
| 28 | Dy 73 | 0.0023 −0.0140 −0.0141 | 4.15 | 17.620 | 9 |
| 29 | Dy 73 | −0.0023 −0.0140 0.0141 | 3.22 | 13.215 | 9 |
| 30 | Dy 73 | −0.0151 0.0000 −0.0131 | 3.42 | 14.115 | 9 |
| 31 | Au 81 | 0.0023 −0.0140 −0.0141 | 7.30 | 33.314 | 9 |
| 32 | Au 81 | −0.0023 −0.0140 0.0141 | 9.72 | 45.299 | 9 |
| 33 | Au 81 | −0.0151 0.0000 −0.0131 | 3.07 | 12.669 | 10 |
| 34 | Au 83 | 0.0023 −0.0140 −0.0141 | 10.38 | 48.780 | 9 |
| 35 | Au 83 | −0.0023 −0.0140 0.0141 | 3.70 | 15.333 | 10 |
| 36 | Au 83 | −0.0151 0.0000 −0.0131 | 9.49 | 44.321 | 9 |
| 37 | Au 85 | 0.0023 −0.0140 −0.0141 | 5.78 | 25.725 | 10 |
| 38 | Au 85 | −0.0023 −0.0140 0.0141 | 7.87 | 36.215 | 10 |
| 39 | Au 85 | −0.0151 0.0000 −0.0131 | 9.24 | 43.047 | 9 |
| 40 | F 1 | −0.0023 0.0140 0.0141 | 2.54 | 9.431 | 10 |
| 41 | F 1 | 0.0023 0.0140 −0.0141 | 1.91 | 6.652 | 10 |
| 42 | F 1 | 0.0151 0.0000 0.0131 | 1.86 | 6.169 | 9 |
| 43 | F 3 | −0.0023 0.0140 0.0141 | 2.11 | 7.565 | 10 |
| 44 | F 3 | 0.0023 0.0140 −0.0141 | 2.19 | 7.816 | 10 |
| 45 | F 3 | 0.0151 0.0000 0.0131 | 2.04 | 7.135 | 10 |
| 46 | F 5 | −0.0023 0.0140 0.0141 | 2.55 | 9.286 | 9 |
| 47 | F 5 | 0.0023 0.0140 −0.0141 | 3.69 | 15.116 | 9 |
| 48 | F 5 | 0.0151 0.0000 0.0131 | 1.58 | 4.585 | 10 |
| 49 | F 7 | −0.0023 0.0140 0.0141 | 2.13 | 7.540 | 10 |
| 50 | F 7 | 0.0023 0.0140 −0.0141 | 2.59 | 10.104 | 10 |
| 51 | F 7 | 0.0151 0.0000 0.0131 | 1.32 | 3.465 | 10 |
| 52 | F 9 | −0.0023 0.0140 0.0141 | 3.31 | 13.844 | 10 |
| 53 | F 9 | 0.0023 0.0140 −0.0141 | 1.75 | 5.971 | 10 |
| 54 | F 9 | 0.0151 0.0000 0.0131 | 1.59 | 4.636 | 10 |
| 55 | F 11 | −0.0023 0.0140 0.0141 | 2.54 | 9.511 | 9 |
| 56 | F 11 | 0.0023 0.0140 −0.0141 | 4.07 | 17.336 | 9 |
| 57 | F 11 | 0.0151 0.0000 0.0131 | 1.23 | 3.355 | 10 |
| 58 | F 13 | −0.0023 0.0140 0.0141 | 1.72 | 5.764 | 10 |
| 59 | F 13 | 0.0023 0.0140 −0.0141 | 2.05 | 6.909 | 10 |
| 60 | F 13 | 0.0151 0.0000 0.0131 | 3.24 | 13.736 | 10 |
| 61 | F 15 | −0.0023 0.0140 0.0141 | 1.55 | 3.854 | 10 |
| 62 | F 15 | 0.0023 0.0140 −0.0141 | 4.57 | 20.044 | 10 |
| 63 | F 15 | 0.0151 0.0000 0.0131 | 2.86 | 10.912 | 9 |
| 64 | F 23 | −0.0023 0.0140 0.0141 | 1.90 | 5.537 | 10 |
| 65 | F 23 | 0.0023 0.0140 −0.0141 | 2.54 | 9.865 | 9 |
| 66 | F 23 | 0.0151 0.0000 0.0131 | 4.78 | 19.838 | 10 |
| 67 | Dy 73 | −0.0023 0.0140 0.0141 | 4.16 | 17.556 | 9 |
| 68 | Dy 73 | 0.0023 0.0140 −0.0141 | 3.36 | 13.288 | 9 |
| 69 | Dy 73 | 0.0151 0.0000 0.0131 | 3.54 | 14.371 | 9 |
| 70 | Au 81 | −0.0023 0.0140 0.0141 | 7.28 | 33.241 | 9 |
| 71 | Au 81 | 0.0023 0.0140 −0.0141 | 9.64 | 45.258 | 9 |
| 72 | Au 81 | 0.0151 0.0000 0.0131 | 3.23 | 12.494 | 10 |
| 73 | Au 83 | −0.0023 0.0140 0.0141 | 10.38 | 48.778 | 9 |
| 74 | Au 83 | 0.0023 0.0140 −0.0141 | 3.70 | 15.338 | 10 |
| 75 | Au 83 | 0.0151 0.0000 0.0131 | 9.49 | 44.317 | 9 |
| 76 | Au 85 | −0.0023 0.0140 0.0141 | 5.78 | 25.723 | 10 |
| 77 | Au 85 | 0.0023 0.0140 −0.0141 | 7.87 | 36.214 | 10 |
| 78 | Au 85 | 0.0151 0.0000 0.0131 | 9.24 | 43.047 | 10 |

## The run that the report quotes

```
DAV:   3    -0.146789617410E+04   -0.13507E-01   -0.25790E-01 15528   0.214E+00    0.372E+00
DAV:   4    -0.146789636638E+04   -0.19229E-03   -0.18234E-02 15608   0.964E-01    0.132E+00
DAV:   5    -0.146789637646E+04   -0.10079E-04   -0.55951E-03 15776   0.372E-01    0.355E-01
DAV:   6    -0.146789630105E+04    0.75416E-04   -0.84297E-04 14488   0.155E-01    0.129E-01
DAV:   7    -0.146789631724E+04   -0.16194E-04   -0.14795E-04 14880   0.504E-02    0.515E-02
DAV:   8    -0.146789632354E+04   -0.62988E-05   -0.98410E-06  7712   0.208E-02    0.207E-02
DAV:   9    -0.146789632073E+04    0.28129E-05   -0.54484E-06  6424   0.185E-02
   1 F= -.14678963E+04 E0= -.14678963E+04  d E =-.225717E-46
```

```
  FREE ENERGIE OF THE ION-ELECTRON SYSTEM (eV)
  ---------------------------------------------------
  free  energy   TOTEN  =     -1467.89632073 eV

  energy  without entropy=    -1467.89632073  energy(sigma->0) =    -1467.89632073
 POSITION                                       TOTAL-FORCE (eV/Angst)
 -----------------------------------------------------------------------------------
     -8.68171     -5.55947     -9.10011        -0.002649      0.001033      0.000095
     -8.68171    -13.40701     -9.10011         0.002099      0.001248     -0.003516
     -1.54580     -5.33462      0.52334         0.000073      0.000292     -0.002038
     -1.54580    -13.18216      0.52334        -0.003529      0.002462      0.002555
     -8.55362    -11.76835     -2.99724         0.004510      0.004970     -0.002150
     -8.55362     -3.92081     -2.99724         0.001171     -0.001379     -0.001868
     -6.33298    -13.61163     -7.56399         0.000377      0.001622     -0.004652
     -6.33298     -5.76409     -7.56399         0.005347      0.003395     -0.002402
     -3.78626    -12.45064     -1.18645        -0.007268      0.010682     -0.000334
     -3.78626     -4.60311     -1.18645        -0.001103      0.001926     -0.003498
     -7.11547     -7.64534     -9.80845         0.003951     -0.001320      0.002400
     -8.39160     -7.64534     -1.92115         0.005840     -0.003679      0.001330
     -6.79679     -8.88470     -0.27187         0.005102     -0.001918      0.001214
     -5.52066     -8.88470     -8.15917         0.005430      0.001892      0.005250
     -3.34072     -9.25657     -6.69470         0.001201     -0.003473     -0.003973
     -4.61685     -9.25657      1.19260         0.001596     -0.007671     -0.006648
     -2.88189    -12.80847     -3.67195        -0.088334      0.094679      0.037199
     -2.88189     -4.96093     -3.67195        -0.004807     -0.000766     -0.005032
     -4.42432     -7.16820      2.75720        -0.001730     -0.009860     -0.000759
     -3.14819     -7.16820     -5.13010        -0.009022     -0.007908      0.002877
     -2.18386     -6.43668      4.46699         0.001877     -0.002997      0.002028
     -0.90773     -6.43668     -3.42031        -0.002787     -0.001850      0.000071
     -6.29613    -11.36796     -1.52488        -0.005943      0.001304     -0.013306
     -6.29613     -3.52043     -1.52488        -0.009111     -0.000912     -0.012741
     -3.97879    -10.36227     -2.75105         0.094978      0.306364      0.260525
     -3.97879     -2.51474     -2.75105         0.001122      0.002513     -0.006568
     -2.06957     -9.68786     -4.26713        -0.009187      0.005020      0.006589
     -3.34570     -9.68786      3.62017        -0.002805      0.001827      0.001250
      0.15106     -7.84458     -8.83388        -0.001463     -0.001828      0.002048
     -1.12506     -7.84458     -0.94658        -0.002250     -0.003608      0.000946
      0.27916     -9.48324     -2.73102        -0.005514      0.000761      0.003465
     -0.99697     -9.48324      5.15628         0.001475      0.000479      0.001755
     -7.49482     -2.51291     -8.41081         0.003327     -0.001415     -0.003269
     -7.49482    -10.36045     -8.41081        -0.000357      0.000692      0.001245
     -1.28708    -11.56911     -2.02268        -0.005794      0.006198     -0.000604
     -1.28708     -3.72158     -2.02268        -0.004382     -0.001205     -0.002108
     -4.42376     -6.43850     -9.08008        -0.000954      0.007284      0.006323
     -5.69989     -6.43850     -1.19278        -0.000557      0.003055      0.003731
     -8.04365     -6.21183    -13.04376        -0.002690     -0.000794     -0.001190
     -9.31978     -6.21183     -5.15646         0.004236     -0.001036     -0.002871
     -7.75354    -11.97350     -5.86480         0.003464      0.007446      0.002983
     -7.75354     -4.12596     -5.86480         0.004832      0.000146      0.001521
     -5.69492     -6.00721    -11.50764        -0.000583     -0.000714      0.002097
     -6.97104     -6.00721     -3.62035         0.005656     -0.003987     -0.003029
     -5.06183    -13.18034     -5.13643         0.078768      0.264747      0.246252
     -5.06183     -5.33280     -5.13643        -0.000943     -0.008030      0.004151
     -7.91555     -7.85049     -6.94089         0.002257     -0.000368     -0.001389
     -9.19168     -7.85049      0.94641         0.001499     -0.002064     -0.002375
     -5.65806     -8.25088     -5.46853        -0.003959      0.002301     -0.005200
     -6.93419     -8.25088      2.41877        -0.008400     -0.002017     -0.012198
     -5.89242     -8.52687     -2.75738         0.008265     -0.000645     -0.000108
     -4.61629     -8.52687    -10.64467         0.000916      0.001506      0.003478
     -2.74449    -12.17464     -6.36260         0.006057      0.006796      0.004213
     -2.74449     -4.32711     -6.36260         0.002776      0.004706      0.004871
     -2.10642     -7.44420    -10.30625         0.007761     -0.003070      0.012980
     -3.38255     -7.44420     -2.41895         0.003404     -0.007393      0.006067
     -3.51996     -6.81037      0.27170        -0.005802     -0.002898     -0.006945
     -2.24383     -6.81037     -7.61560        -0.005436      0.000966     -0.002867
     -6.15872    -10.73414     -4.21552        -0.083109      0.096488      0.043491
     -6.15872     -2.88661     -4.21552         0.006042     -0.001704      0.003319
     -5.25436    -11.09197     -6.70102         0.002732      0.001324      0.000517
     -5.25436     -3.24443     -6.70102         0.008969     -0.007265     -0.002749
     -2.70764     -9.93098     -0.32348        -0.008022     -0.004247     -0.000403
     -2.70764     -2.08344     -0.32348        -0.003115     -0.002462      0.001937
     -0.64901     -8.04973     -5.96633        -0.005145      0.000027     -0.001500
     -1.92514     -8.04973      1.92097        -0.003377     -0.002439     -0.002681
     -0.35890     -2.28807      1.21263        -0.005439     -0.000406      0.005003
     -0.35890    -10.13560      1.21263        -0.000763     -0.000325      0.001297
     -8.13288     -9.25839     -4.46716         0.004946     -0.001394      0.000686
     -6.85676     -9.25839    -12.35446         0.000440     -0.000289     -0.001212
     -0.48700    -11.77426     -4.89023         0.000856      0.006499      0.001179
     -0.48700     -3.92673     -4.89023        -0.002422      0.000044      0.001394
     -1.90610    -13.67748     -1.57034        -0.000341     -0.011649     -0.017587
     -1.90610     -5.82994     -1.57034         0.000104      0.004285      0.006602
     -7.77258     -9.75371     -2.37349        -0.022440      0.003209      0.004968
     -6.49645     -9.75371    -10.26079         0.007959     -0.002733     -0.001525
     -2.54417     -5.94136      2.37331        -0.023182      0.010034      0.008634
     -1.26804     -5.94136     -5.51398         0.007042      0.004066      0.001831
     -7.13451     -9.86513     -6.31714         0.000497     -0.004731     -0.020470
     -7.13451     -2.01759     -6.31714         0.000903      0.011110      0.003318
     -7.16858     -5.78171    -10.32477        -0.001238     -0.004291     -0.006660
     -8.44471     -5.78171     -2.43747        -0.008040      0.003842      0.000363
     -4.52259    -11.75729     -3.92965         0.017376     -0.803731     -0.582715
     -4.52031     -3.92377     -3.94374        -0.000677      0.005365      0.004664
     -4.52031      0.00000     -3.94374         0.002049      0.020255     -0.009441
     -4.52031     -7.84754     -3.94374         0.002103      0.020268     -0.009524
     -1.23397     -9.70548     -1.50636         0.019077      0.003873      0.003490
     -1.23397     -1.85794     -1.50636         0.003711      0.002778      0.002596
     -7.80665    -13.83713     -6.38112         0.007025      0.000555     -0.000024
     -7.80665     -5.98959     -6.38112        -0.008409     -0.000511     -0.000888
     -5.15837     -3.92377     -0.00009        -0.001447     -0.003509      0.019711
     -3.88224     -3.92377     -7.88739        -0.001442     -0.003498      0.019930
     -5.15837     -7.84754     -0.00009         0.000459      0.006817      0.006492
     -3.88224     -7.84754     -7.88739        -0.000670     -0.002116     -0.002636
     -0.59591     -9.91336     -5.45001         0.010919     -0.007613     -0.003138
     -1.87203     -9.91336      2.43729         0.004059      0.000563      0.003863
 -----------------------------------------------------------------------------------
    total drift:                               -0.000439     -0.000008      0.000550
```

## Frequencies at the wave vectors that the supercell holds, in THz

(0.500, 0.500, 0.500): 1.33 1.33 1.56 1.56 1.58 1.58 1.69 1.69 2.00 2.00 2.13 2.13 2.15 2.15 2.28 2.28 2.42 2.42 2.42 2.42 2.54 2.54 2.58 2.58 2.79 2.79 3.02 3.02 3.26 3.26 3.68 3.68 3.81 3.81 4.02 4.02 4.08 4.08 4.21 4.21 4.25 4.25 4.41 4.41 4.64 4.64 4.76 4.76 5.01 5.01 5.09 5.09 5.36 5.36 5.40 5.40 5.43 5.43 5.79 5.79 5.81 5.81 6.02 6.02 6.56 6.56 6.59 6.59 6.89 6.89 7.20 7.20 7.24 7.24 7.48 7.48 7.65 7.65 7.74 7.74 7.84 7.84 8.01 8.01 8.15 8.15 8.27 8.27 8.32 8.32 8.44 8.44 8.73 8.73 8.85 8.85 8.95 8.95 9.09 9.09 9.38 9.38 9.51 9.51 9.79 9.79 9.81 9.81 12.77 12.77 12.78 12.78 16.12 16.12 16.21 16.21 16.35 16.35 16.38 16.38 16.91 16.91 17.03 17.03 17.19 17.19 17.36 17.36 17.44 17.44 17.64 17.64 17.65 17.65 18.31 18.31 18.67 18.67 18.69 18.69 19.26 19.26 19.29 19.29
